# Local structure and the atoms' vibrations: Rb3Li2Tl2Ag2Sb9O27, polymorph S3

The nominal charges in Rb3Li2Tl2Ag2Sb9O27 are Rb +1, Li +1, Tl +1, Ag +1, Sb +5 and O -2.

Local structure and the atoms' vibrations of polymorph S3: near contacts, from the learned potential's harmonic phonons
| Pair | Contacts in the primitive cell | Mean length (Å) | Static variance (Å²) | Thermal σ² at 20 K (Å²) | At 300 K | Range of lengths (Å) | Range of σ² at 300 K |
| --- | --- | --- | --- | --- | --- | --- | --- |
| Li–O | 8 | 1.899 | 0.0019 | 0.0066 | 0.0082 | 1.845 to 1.971 | 0.0073 to 0.0095 |
| Rb–Li | 1 | 3.014 | 0.0000 | 0.0072 | 0.0188 | 3.014 to 3.014 | 0.0188 to 0.0188 |
| Li–Tl | 2 | 2.781 | 0.0004 | 0.0064 | 0.0138 | 2.762 to 2.800 | 0.0134 to 0.0143 |
| Rb–O | 28 | 3.077 | 0.0839 | 0.0052 | 0.0186 | 2.706 to 3.637 | 0.0093 to 0.0469 |
| Ag–O | 12 | 2.602 | 0.0144 | 0.0058 | 0.0227 | 2.393 to 2.851 | 0.0109 to 0.0336 |
| Sb–O | 54 | 1.989 | 0.0006 | 0.0021 | 0.0027 | 1.926 to 2.031 | 0.0021 to 0.0032 |
| Tl–O | 1 | 2.293 | 0.0000 | 0.0026 | 0.0058 | 2.293 to 2.293 | 0.0058 to 0.0058 |
| Ag–Ag | 1 | 2.989 | 0.0000 | 0.0042 | 0.0245 | 2.989 to 2.989 | 0.0245 to 0.0245 |

The atoms' vibrations in S3, where β is the reduced partition function ratio for a nominal isotope one unit heavier than the element's mean mass
| Element | Kinetic energy at 300 K (meV) | Mean force constant (N/m) | 1000 ln β per mass unit at 300 K | At 600 K |
| --- | --- | --- | --- | --- |
| Li | 56.90 | 111 | 88.28 | 23.89 |
| O | 55.11 | 234 | 37.17 | 10.13 |
| Rb | 39.50 | 50 | 0.32 | 0.08 |
| Ag | 39.24 | 40 | 0.16 | 0.04 |
| Sb | 44.41 | 587 | 1.78 | 0.47 |
| Tl | 39.19 | 67 | 0.08 | 0.02 |

Limits and warnings
The motion is harmonic, so the peaks are symmetric. These values have no error bar of their own.
With the force constants interpolated between the supercell's own wave vectors, S3 has imaginary modes down to 0.55i THz, which are left out of any sum that meets them. At q = (1/5, 0, 0) in the conventional cell's reciprocal axes, interpolation gives 0.55i THz, and a supercell that holds that wave vector gives 0.54 THz. So that mode is an artefact of the interpolation. False softness tends to overstate the atoms' thermal motion, and makes other values that hang on the lowest modes less sure.
For Ag in S3 45% of the rms force isn't harmonic at 300 K, so that element's motion is rough from there.
No separate long-range electric term is added to the phonons, so the splitting of longitudinal from transverse optical modes is missing at Γ and rough near it.

Wall time and hardware
The phonons, the pair distributions and the neutron spectra together, in the learned potential, for S3 (45 atoms in the cell): 78 s on one H100 and 20 CPU cores, both shared with up to five other calculations.
